# A pull to the peak of the stress for S1: Y2Ta2Po

Its self-consistent runs. More runs aren't shown, and the results use them
| Program | Functional | Cutoff (eV) | Cell | Å³/atom | k-points | Energy (eV) | Pressure (GPa) | Largest force (eV/Å) |
| --- | --- | --- | --- | --- | --- | --- | --- | --- |
| Our DFT code | r2scan+rvv10 | 500 | Y4Ta4Po2 | 26.466 | 82 | −89006.27040 | −0.268 | 0.0011 |
| Our DFT code | r2scan+rvv10 | 500 | Y4Ta4Po2 | 26.741 | 82 | −89006.25987 | −1.092 | 0.0006 |
| Our DFT code | r2scan+rvv10 | 500 | Y4Ta4Po2 | 26.722 | 82 | −89006.25949 | −1.044 | 0.0005 |
| Our DFT code | r2scan+rvv10 | 500 | Y4Ta4Po2 | 26.465 | 82 | −89006.26394 | −0.136 | 0.0005 |
| Our DFT code | r2scan+rvv10 | 500 | Y4Ta4Po2 | 26.466 | 82 | −89006.27039 | −0.267 | 0.0016 |
| Our DFT code | r2scan+rvv10 | 500 | Y4Ta4Po2 | 26.794 | 82 | −89006.17405 | −0.937 | 0.0001 |
| Our DFT code | r2scan+rvv10 | 500 | Y4Ta4Po2 | 26.837 | 82 | −89006.17503 | −1.081 | 0.0017 |
| Our DFT code | r2scan+rvv10 | 500 | Y4Ta4Po2 | 26.826 | 82 | −89006.17508 | −1.054 | 0.0003 |
| Our DFT code | r2scan+rvv10 | 500 | Y4Ta4Po2 | 27.274 | 82 | −89005.87687 | −1.846 | 0.0091 |
| Our DFT code | r2scan+rvv10 | 500 | Y4Ta4Po2 | 27.358 | 82 | −89005.87764 | −2.045 | 0.0039 |
| Our DFT code | r2scan+rvv10 | 500 | Y4Ta4Po2 | 27.856 | 82 | −89005.40756 | −2.663 | 0.0092 |
| Our DFT code | r2scan+rvv10 | 500 | Y4Ta4Po2 | 27.983 | 82 | −89005.41011 | −2.871 | 0.0052 |
| Our DFT code | r2scan+rvv10 | 500 | Y4Ta4Po2 | 28.020 | 82 | −89005.41073 | −2.874 | 0.0075 |
| Our DFT code | r2scan+rvv10 | 500 | Y4Ta4Po2 | 28.658 | 82 | −89004.84636 | −2.513 | 0.0038 |
| Our DFT code | r2scan+rvv10 | 500 | Y4Ta4Po2 | 29.100 | 82 | −89004.95655 | −1.443 | 0.0112 |
| Our DFT code | r2scan+rvv10 | 500 | Y4Ta4Po2 | 29.519 | 82 | −89005.06555 | −0.765 | 0.0020 |
| Our DFT code | r2scan+rvv10 | 500 | Y4Ta4Po2 | 30.007 | 82 | −89005.12827 | −0.445 | 0.0058 |
| Our DFT code | r2scan+rvv10 | 500 | Y4Ta4Po2 | 30.231 | 82 | −89005.13334 | −0.668 | 0.0003 |
| Our DFT code | r2scan+rvv10 | 500 | Y4Ta4Po2 | 30.300 | 82 | −89005.13368 | −0.797 | 0.0014 |
| Our DFT code | r2scan+rvv10 | 500 | Y4Ta4Po2 | 27.692 | 82 | −89005.66264 | −2.542 | 0.0033 |
| Our DFT code | r2scan+rvv10 | 500 | Y4Ta4Po2 | 27.667 | 82 | −89005.66271 | −2.475 | 0.0076 |
| Our DFT code | r2scan+rvv10 | 500 | Y4Ta4Po2 | 28.342 | 82 | −89005.13251 | −2.935 | 0.0015 |
| Our DFT code | r2scan+rvv10 | 500 | Y4Ta4Po2 | 28.564 | 82 | −89005.14864 | −2.601 | 0.0050 |
| Our DFT code | r2scan+rvv10 | 500 | Y4Ta4Po2 | 28.984 | 82 | −89005.18849 | −1.632 | 0.0087 |
| Our DFT code | r2scan+rvv10 | 500 | Y4Ta4Po2 | 29.387 | 82 | −89005.21919 | −0.883 | 0.0011 |
| Our DFT code | r2scan+rvv10 | 500 | Y4Ta4Po2 | 29.589 | 82 | −89005.22320 | −1.047 | 0.0015 |
| Our DFT code | r2scan+rvv10 | 500 | Y4Ta4Po2 | 29.618 | 82 | −89005.22248 | −1.227 | 0.0022 |
| Our DFT code | r2scan+rvv10 | 500 | Y4Ta4Po2 | 29.624 | 82 | −89005.22289 | −1.230 | 0.0070 |
| Our DFT code | r2scan+rvv10 | 500 | Y4Ta4Po2 | 29.607 | 82 | −89005.22278 | −1.190 | 0.0029 |
| Our DFT code | r2scan+rvv10 | 500 | Y4Ta4Po2 | 27.844 | 82 | −89005.54074 | −2.710 | 0.0029 |
| Our DFT code | r2scan+rvv10 | 500 | Y4Ta4Po2 | 28.194 | 82 | −89005.27427 | −2.963 | 0.0038 |
| Our DFT code | r2scan+rvv10 | 500 | Y4Ta4Po2 | 28.275 | 82 | −89005.27669 | −2.907 | 0.0049 |
| Our DFT code | r2scan+rvv10 | 500 | Y4Ta4Po2 | 28.319 | 82 | −89005.27761 | −2.848 | 0.0030 |
| Our DFT code | r2scan+rvv10 | 500 | Y4Ta4Po2 | 28.361 | 82 | −89005.27816 | −2.812 | 0.0024 |
